# Phonons of Y2Ti3H15 in DFT: Y2Ti3Pb3H30

Calculated with VASP (r²SCAN+rVV10) and phonopy.

## The displacements

| Run | Atom | Displacement (Å) | Energy above the undisplaced cell (meV) | Restoring force over displacement (eV/Å²) | Electronic steps |
| --- | --- | --- | --- | --- | --- |
| 1 | H 1 | 0.0127 0.0054 0.0145 | 0.61 | 2.866 | 22 |
| 2 | H 1 | 0.0128 0.0054 −0.0144 | 1.18 | 5.850 | 23 |
| 3 | H 1 | 0.0000 0.0200 0.0000 | 1.17 | 5.692 | 23 |
| 4 | H 5 | 0.0127 0.0054 0.0145 | 0.65 | 3.345 | 22 |
| 5 | H 5 | 0.0128 0.0054 −0.0144 | 0.81 | 4.161 | 23 |
| 6 | H 5 | 0.0000 0.0200 0.0000 | 0.70 | 3.519 | 22 |
| 7 | H 9 | 0.0127 0.0054 0.0145 | 1.15 | 5.748 | 22 |
| 8 | H 9 | 0.0128 0.0054 −0.0144 | 1.02 | 5.102 | 22 |
| 9 | H 9 | 0.0000 0.0200 0.0000 | 1.17 | 5.692 | 22 |
| 10 | H 13 | 0.0127 0.0054 0.0145 | 0.70 | 3.461 | 22 |
| 11 | H 13 | 0.0128 0.0054 −0.0144 | 1.19 | 6.029 | 22 |
| 12 | H 13 | 0.0000 0.0200 0.0000 | 1.11 | 5.629 | 22 |
| 13 | H 17 | 0.0127 0.0054 0.0145 | 0.36 | 1.817 | 22 |
| 14 | H 17 | 0.0128 0.0054 −0.0144 | 1.85 | 9.217 | 23 |
| 15 | H 17 | 0.0000 0.0200 0.0000 | 0.33 | 1.662 | 22 |
| 16 | H 21 | 0.0127 0.0054 0.0145 | 1.47 | 7.500 | 22 |
| 17 | H 21 | 0.0128 0.0054 −0.0144 | 0.80 | 4.049 | 22 |
| 18 | H 21 | 0.0000 0.0200 0.0000 | 0.96 | 5.065 | 22 |
| 19 | H 25 | 0.0127 0.0054 0.0145 | 1.13 | 5.555 | 23 |
| 20 | H 25 | 0.0128 0.0054 −0.0144 | 0.77 | 3.882 | 22 |
| 21 | H 25 | 0.0000 0.0200 0.0000 | 1.13 | 5.523 | 23 |
| 22 | H 29 | 0.0127 0.0054 0.0145 | 0.92 | 4.587 | 22 |
| 23 | H 29 | 0.0128 0.0054 −0.0144 | 0.80 | 3.842 | 23 |
| 24 | H 29 | 0.0000 0.0200 0.0000 | 1.04 | 4.990 | 23 |
| 25 | Ti 61 | 0.0127 0.0054 0.0145 | 5.01 | 24.365 | 22 |
| 26 | Ti 61 | 0.0128 0.0054 −0.0144 | 5.25 | 26.433 | 22 |
| 27 | Ti 61 | 0.0000 0.0200 0.0000 | 5.06 | 25.348 | 22 |
| 28 | Ti 69 | 0.0127 0.0054 0.0145 | 2.35 | 11.816 | 23 |
| 29 | Ti 69 | 0.0128 0.0054 −0.0144 | 2.73 | 13.672 | 23 |
| 30 | Ti 69 | 0.0000 0.0200 0.0000 | 1.25 | 6.535 | 22 |
| 31 | Y 73 | 0.0127 0.0054 0.0145 | 1.62 | 7.834 | 23 |
| 32 | Y 73 | 0.0128 0.0054 −0.0144 | 1.80 | 8.822 | 22 |
| 33 | Y 73 | 0.0000 0.0200 0.0000 | 1.46 | 7.250 | 22 |
| 34 | H 1 | −0.0127 −0.0054 −0.0145 | 0.54 | 2.899 | 23 |
| 35 | H 1 | −0.0128 −0.0054 0.0144 | 1.13 | 5.716 | 22 |
| 36 | H 1 | 0.0000 −0.0200 0.0000 | 1.13 | 5.785 | 22 |
| 37 | H 5 | −0.0127 −0.0054 −0.0145 | 0.68 | 3.271 | 23 |
| 38 | H 5 | −0.0128 −0.0054 0.0144 | 0.82 | 4.001 | 23 |
| 39 | H 5 | 0.0000 −0.0200 0.0000 | 0.71 | 3.519 | 22 |
| 40 | H 9 | −0.0127 −0.0054 −0.0145 | 1.17 | 5.842 | 23 |
| 41 | H 9 | −0.0128 −0.0054 0.0144 | 1.04 | 5.175 | 23 |
| 42 | H 9 | 0.0000 −0.0200 0.0000 | 1.13 | 5.783 | 23 |
| 43 | H 13 | −0.0127 −0.0054 −0.0145 | 0.70 | 3.542 | 22 |
| 44 | H 13 | −0.0128 −0.0054 0.0144 | 1.17 | 5.753 | 23 |
| 45 | H 13 | 0.0000 −0.0200 0.0000 | 1.12 | 5.519 | 23 |
| 46 | H 21 | −0.0127 −0.0054 −0.0145 | 1.45 | 7.109 | 23 |
| 47 | H 21 | −0.0128 −0.0054 0.0144 | 0.84 | 4.165 | 23 |
| 48 | H 21 | 0.0000 −0.0200 0.0000 | 1.05 | 4.982 | 23 |
| 49 | H 25 | −0.0127 −0.0054 −0.0145 | 1.08 | 5.449 | 22 |
| 50 | H 25 | −0.0128 −0.0054 0.0144 | 0.79 | 3.908 | 23 |
| 51 | H 25 | 0.0000 −0.0200 0.0000 | 1.10 | 5.632 | 22 |
| 52 | H 29 | −0.0127 −0.0054 −0.0145 | 0.93 | 4.666 | 23 |
| 53 | H 29 | −0.0128 −0.0054 0.0144 | 0.75 | 3.872 | 22 |
| 54 | H 29 | 0.0000 −0.0200 0.0000 | 0.97 | 5.072 | 22 |
| 55 | Ti 61 | −0.0127 −0.0054 −0.0145 | 4.83 | 24.788 | 22 |
| 56 | Ti 61 | −0.0128 −0.0054 0.0144 | 5.35 | 26.505 | 22 |
| 57 | Ti 61 | 0.0000 −0.0200 0.0000 | 5.06 | 25.348 | 22 |
| 58 | Y 73 | −0.0127 −0.0054 −0.0145 | 1.53 | 7.916 | 22 |
| 59 | Y 73 | −0.0128 −0.0054 0.0144 | 1.75 | 8.716 | 22 |
| 60 | Y 73 | 0.0000 −0.0200 0.0000 | 1.43 | 7.253 | 22 |
| 61 | H 17 | −0.0127 −0.0054 −0.0145 | 0.36 | 1.817 | 23 |
| 62 | H 17 | −0.0128 −0.0054 0.0144 | 1.85 | 9.215 | 23 |
| 63 | H 17 | 0.0000 −0.0200 0.0000 | 0.33 | 1.662 | 22 |
| 64 | Ti 69 | −0.0127 −0.0054 −0.0145 | 2.35 | 11.811 | 23 |
| 65 | Ti 69 | −0.0128 −0.0054 0.0144 | 2.73 | 13.673 | 22 |
| 66 | Ti 69 | 0.0000 −0.0200 0.0000 | 1.25 | 6.547 | 22 |

## The run that the report quotes

```
DAV:  16    -0.584202186665E+03   -0.37527E-02   -0.87654E-03 12792   0.526E-01    0.750E-01
DAV:  17    -0.584205329916E+03   -0.31433E-02   -0.12941E-02 12192   0.492E-01    0.153E-01
DAV:  18    -0.584205543172E+03   -0.21326E-03   -0.24195E-03 12504   0.232E-01    0.142E-01
DAV:  19    -0.584205540909E+03    0.22631E-05   -0.42787E-04 12480   0.104E-01    0.616E-02
DAV:  20    -0.584205549375E+03   -0.84661E-05   -0.85341E-05 11496   0.591E-02    0.324E-02
DAV:  21    -0.584205558858E+03   -0.94828E-05   -0.23421E-05  9952   0.294E-02    0.200E-02
DAV:  22    -0.584205560124E+03   -0.12663E-05   -0.82135E-06  8048   0.176E-02
   1 F= -.58420556E+03 E0= -.58420462E+03  d E =-.188343E-02  mag=     3.9421
```

```
  FREE ENERGIE OF THE ION-ELECTRON SYSTEM (eV)
  ---------------------------------------------------
  free  energy   TOTEN  =      -584.20556012 eV

  energy  without entropy=     -584.20367669  energy(sigma->0) =     -584.20461841
 POSITION                                       TOTAL-FORCE (eV/Angst)
 -----------------------------------------------------------------------------------
      5.13286      8.20825      4.60696         0.000397     -0.000096     -0.000622
      5.13286      3.54776      4.60696         0.000790      0.004144      0.000658
      5.18218      3.54776     -1.64102        -0.001281      0.000817     -0.003476
      5.18218      8.20825     -1.64102        -0.001600     -0.000390     -0.001562
      2.69935      2.33024      1.71346         0.000354      0.039566      0.000277
      2.69935      6.99072      1.71346         0.000699      0.001753      0.000153
      8.22559      9.32096      1.70734         0.001323      0.000417      0.000101
      8.22559      4.66048      1.70734         0.000152      0.000568      0.000212
      5.91961      3.54776     -4.61921         0.001455      0.000209      0.001315
      5.91961      8.20825     -4.61921         0.001166      0.000309      0.001605
      5.87030      8.20825      1.62877        -0.000437      0.002715     -0.002584
      5.87030      3.54776      1.62877         0.051941      0.075919      0.011407
      3.92897     10.39687      2.72092         0.015752      0.066334     -0.037435
      3.92897      5.73639      2.72092         0.001397      0.003575      0.002643
      3.97829      5.73639     -3.52706         0.000374      0.000371      0.000428
      3.97829     10.39687     -3.52706         0.000344      0.000699      0.000897
      5.52624      2.33024     -0.00612         0.000194      0.012383     -0.000235
      5.52624      6.99073     -0.00612         0.000068     -0.000167     -0.000147
      0.00000      4.66048      0.00000         0.000320     -0.000011     -0.000066
      0.00000      0.00000      0.00000        -0.000435      0.000314      0.000290
      3.80054     10.48807      0.37748         0.032582      0.066845      0.046221
      3.80054      5.82759      0.37748        -0.000899      0.003416     -0.000059
      9.32677      8.15783      0.37136         0.000618      0.002840      0.000267
      9.32677     12.81832      0.37136         0.001296      0.003554     -0.000083
      3.92897      8.24506      2.72092        -0.000130      0.002752     -0.002305
      3.92897      3.58458      2.72092        -0.016048      0.069256      0.041699
      3.97829      3.58458     -3.52706         0.000922     -0.000356     -0.000445
      3.97829      8.24506     -3.52706         0.000803     -0.000265     -0.000291
      3.80054      8.15386      0.37748         0.002019     -0.002422      0.002038
      3.80054      3.49337      0.37748        -0.034145      0.062876     -0.048033
      9.32677      5.82362      0.37136         0.000539     -0.003149      0.001668
      9.32677     10.48410      0.37136        -0.000163     -0.002593      0.001449
      7.25194      5.82759     -0.38973        -0.000609      0.002406     -0.001121
      7.25194     10.48808     -0.38973        -0.001595      0.002788      0.000410
      1.72570      8.15783     -0.38360         0.000451      0.001248     -0.001522
      1.72570      3.49735     -0.38360         0.001130     -0.000376     -0.000838
      7.25194      3.49338     -0.38973         0.000532     -0.002723     -0.001955
      7.25194      8.15386     -0.38973        -0.000666     -0.004186     -0.000611
      1.72570      5.82362     -0.38360        -0.001361     -0.005796      0.000390
      1.72570      1.16313     -0.38360        -0.002477     -0.005155     -0.001593
      8.35312     11.65121     -1.72571        -0.001544     -0.000088      0.000485
      8.35312      6.99073     -1.72571         0.000047     -0.000623     -0.000780
      2.82688      4.66049     -1.71959        -0.000507     -0.000727      0.000060
      2.82688      9.32097     -1.71959        -0.000749      0.000642     -0.000389
      7.12351      3.58458     -2.73316        -0.000163      0.000072     -0.000696
      7.12351      8.24506     -2.73316        -0.000574     -0.000215     -0.000423
      7.07419      8.24506      3.51482        -0.000913     -0.000879      0.000535
      7.07419      3.58458      3.51482        -0.000838      0.002783      0.000190
      5.13286     10.43369      4.60696        -0.004776      0.004098     -0.003894
      5.13286      5.77320      4.60696        -0.004207      0.000293     -0.002467
      5.18218      5.77320     -1.64102        -0.001963      0.000200     -0.001426
      5.18218     10.43369     -1.64102        -0.002842      0.001037      0.000318
      7.12351      5.73639     -2.73316        -0.001021      0.001353      0.000519
      7.12351     10.39687     -2.73316        -0.000716      0.000195      0.000031
      7.07419     10.39687      3.51482        -0.000240      0.003140     -0.000659
      7.07419      5.73639      3.51482        -0.000451     -0.000003     -0.000607
      5.91961      5.77320     -4.61921         0.002314      0.000648      0.001819
      5.91961     10.43369     -4.61921         0.002648      0.000672      0.001508
      5.87030     10.43369      1.62877        -0.043576      0.072891     -0.007068
      5.87030      5.77320      1.62877         0.004344      0.002964      0.005711
      4.52589      2.35024      1.53569        -0.008628     -0.506939     -0.011006
      4.52589      6.99073      1.53569        -0.009290      0.025144     -0.008507
      4.57521      6.99073     -4.71229        -0.009386      0.004113     -0.008158
      4.57521      2.33024     -4.71229        -0.009071      0.004929     -0.009329
      6.52658     11.65121     -1.54794         0.008659      0.010771      0.009192
      6.52658      6.99072     -1.54794         0.009668      0.003605      0.008154
      6.47727      6.99072      4.70004         0.009508      0.030545      0.008785
      6.47727     11.65121      4.70004         0.009307      0.019912      0.009075
      5.55090      4.66048     -3.13011        -0.000002     -0.008239     -0.000204
      5.55090      9.32097     -3.13011         0.000024     -0.008011      0.000214
      5.50158      9.32097      3.11787        -0.002278     -0.039627     -0.001590
      5.50158      4.66048      3.11787         0.001720     -0.039244      0.001425
      2.25585      9.32096      1.47091         0.013330      0.012824      0.000690
      2.25585      4.66048      1.47091        -0.021208      0.013565     -0.002941
      7.78208      6.99072      1.46479        -0.004138      0.004042     -0.000850
      7.78208     11.65121      1.46479        -0.004123     -0.007638     -0.001108
      8.79663      4.66049     -1.48316         0.004205     -0.006082      0.000862
      8.79663      9.32097     -1.48316         0.003993      0.003968      0.000893
      3.27039      6.99073     -1.47703         0.002230      0.000604      0.000248
      3.27039      2.33024     -1.47703         0.005435     -0.007085      0.002241
 -----------------------------------------------------------------------------------
    total drift:                               -0.000010      0.000566      0.000109
```

## Frequencies at the wave vectors that the supercell holds, in THz

(0.000, 0.500, 0.500): 2.21i 2.72 2.99 3.67 3.96 4.39 4.59 4.80 5.83 5.98 6.08 6.21 7.77 8.40 8.95 12.66 15.87 16.40 16.79 18.82 19.11 19.75 21.09 22.30 22.89 23.04 23.20 25.57 26.90 27.02 27.53 27.74 28.00 32.03 32.20 32.34 33.50 34.81 35.04 35.54 35.94 36.83 37.36 37.48 37.72 39.33 39.72 41.62 42.32 42.68 43.05 43.35 44.34 44.42 44.66 45.09 45.30 46.19 47.07 50.54

(0.500, 0.000, 0.500): 2.92 3.38 3.59 4.43 4.82 4.93 5.33 6.01 6.16 6.77 7.42 7.65 7.73 7.92 8.23 12.10 16.84 17.40 18.18 19.59 20.37 20.44 20.81 22.20 22.93 23.85 24.86 25.15 25.16 26.38 26.61 28.79 28.98 32.15 32.30 32.89 33.51 34.52 34.90 35.48 36.63 37.21 37.22 37.52 38.21 38.44 38.82 41.90 42.77 42.97 43.18 43.78 44.39 44.44 44.61 44.85 45.80 46.30 46.39 50.39

(0.500, 0.500, 0.000): 3.26 3.42 3.61 4.23 4.50 4.79 5.99 6.10 6.31 6.68 6.92 7.45 7.82 7.94 8.38 11.97 16.54 17.72 18.51 18.75 20.38 20.71 20.88 22.28 22.81 22.94 24.63 25.28 26.16 26.46 26.88 28.69 29.05 32.18 32.51 32.58 33.48 34.51 34.90 35.43 36.58 37.15 37.24 37.66 38.23 38.68 38.98 41.97 42.71 42.83 43.10 43.76 44.39 44.45 44.84 45.14 45.65 46.36 46.55 49.49
